# A search under pressure: TiSi3PbSe9

DFT here is VASP in r²SCAN+rVV10.

P1 at 20 GPa, as DFT relaxed it:
P2/m; a 11.805, b 3.338, c 12.840, α 90.0, β 105.2, γ 90.0
Ti 2n 0.679 0.500 0.852
Si 2m 0.273 0.000 0.390
Si 2n 0.769 0.500 0.403
Si 2m 0.168 0.000 0.805
Pb 1e 0.500 0.500 0.000
Pb 1a 0.000 0.000 0.000
Se 2n 0.598 0.500 0.637
Se 2m 0.810 0.000 0.797
Se 2m 0.483 0.000 0.190
Se 2m 0.367 0.000 0.578
Se 2m 0.740 0.000 0.005
Se 2m 0.093 0.000 0.616
Se 2n 0.306 0.500 0.790
Se 2n 0.967 0.500 0.183
Se 2n 0.863 0.500 0.588
Ti has 7 Se at 2.49–2.68 Å; Si has 6 Se at 2.34–2.41 Å; Pb has 8 or 10 Se at 2.96–3.27 Å.

VASP's OSZICAR for P1 at 20 GPa, and the stress from its OUTCAR, to which the script adds a correction for the finite basis (the Pulay stress):
       N       E                     dE             d eps       ncg     rms          rms(c)
DAV:   1    -0.457030989710E+03   -0.45703E+03   -0.57985E+00 10864   0.119E+01    0.447E+00
DAV:   2    -0.457115288944E+03   -0.84299E-01   -0.11818E+00 13272   0.129E+01    0.465E+00
DAV:   3    -0.456802064603E+03    0.31322E+00   -0.56035E-01 12744   0.990E+00    0.250E+00
DAV:   4    -0.456814703121E+03   -0.12639E-01   -0.16930E-01 13016   0.193E+00    0.443E-01
DAV:   5    -0.456809946173E+03    0.47569E-02   -0.31336E-02 12480   0.862E-01    0.280E-01
DAV:   6    -0.456810349426E+03   -0.40325E-03   -0.53293E-03 13256   0.331E-01    0.779E-02
DAV:   7    -0.456810307595E+03    0.41831E-04   -0.65712E-04 11681   0.116E-01    0.364E-02
DAV:   8    -0.456810304704E+03    0.28904E-05   -0.16643E-04 11738   0.534E-02    0.137E-02
DAV:   9    -0.456810299960E+03    0.47442E-05   -0.13493E-05  6938   0.264E-02
   1 F= -.45681030E+03 E0= -.45679854E+03  d E =-.235154E-01
  in kB     200.46594   197.27647   199.48363     0.00000     0.00000    -0.45888
  external pressure =      199.08 kB  Pullay stress =        0.00 kB

P2 at 20 GPa, as DFT relaxed it:
Cm; a 11.896, b 3.320, c 12.860, α 90.0, β 105.8, γ 90.0
Ti 2a 0.183 0.000 0.849
Si 2a 0.777 0.500 0.399
Si 2a 0.841 0.000 0.195
Si 2a 0.231 0.500 0.605
Pb 2a 0.002 0.000 0.995
Se 2a 0.868 0.500 0.585
Se 2a 0.022 0.500 0.810
Se 2a 0.701 0.500 0.208
Se 2a 0.102 0.000 0.634
Se 2a 0.916 0.000 0.385
Se 2a 0.311 0.500 0.793
Se 2a 0.742 0.000 0.004
Se 2a 0.141 0.500 0.416
Se 2a 0.975 0.500 0.181
Ti has 7 Se at 2.48–2.67 Å; Si has 6 Se at 2.34–2.43 Å; Pb has 9 Se at 2.94–3.28 Å.

VASP's OSZICAR for P2 at 20 GPa, and the stress from its OUTCAR, to which the script adds a correction for the finite basis (the Pulay stress):
       N       E                     dE             d eps       ncg     rms          rms(c)
DAV:   1    -0.230688088306E+03   -0.23069E+03   -0.75770E+00 20112   0.393E+01    0.696E+00
DAV:   2    -0.229521552246E+03    0.11665E+01   -0.52370E+00 20368   0.329E+01    0.970E+00
DAV:   3    -0.228604670212E+03    0.91688E+00   -0.62773E+00 21408   0.382E+01    0.346E+00
DAV:   4    -0.228445430387E+03    0.15924E+00   -0.68510E-01 19280   0.610E+00    0.153E+00
DAV:   5    -0.228445052827E+03    0.37756E-03   -0.12421E-01 20586   0.283E+00    0.708E-01
DAV:   6    -0.228450261173E+03   -0.52083E-02   -0.33633E-02 21090   0.196E+00    0.513E-01
DAV:   7    -0.228445583202E+03    0.46780E-02   -0.98768E-03 20092   0.128E+00    0.121E-01
DAV:   8    -0.228445680096E+03   -0.96894E-04   -0.28470E-03 20626   0.476E-01    0.832E-02
DAV:   9    -0.228445591968E+03    0.88128E-04   -0.42764E-04 20242   0.217E-01    0.222E-02
DAV:  10    -0.228445594740E+03   -0.27720E-05   -0.46970E-05 16954   0.386E-02    0.857E-03
DAV:  11    -0.228445594194E+03    0.54622E-06   -0.46572E-06  9556   0.244E-02
   1 F= -.22844559E+03 E0= -.22844097E+03  d E =-.924386E-02
  in kB     200.11046   198.88292   197.92991     0.00000    -0.00000     1.24249
  external pressure =      198.97 kB  Pullay stress =        0.00 kB

S6 at 20 GPa, as DFT relaxed it:
Cm; a 19.762, b 3.334, c 22.340, α 90.0, β 98.1, γ 90.0
Ti 2a 0.075 0.000 0.311
Ti 2a 0.219 0.000 0.575
Ti 2a 0.372 0.500 0.922
Si 2a 0.292 0.500 0.142
Si 2a 0.150 0.000 0.073
Si 2a 0.424 0.000 0.213
Si 2a 0.452 0.000 0.408
Si 2a 0.340 0.500 0.478
Si 2a 0.371 0.500 0.676
Si 2a 0.146 0.000 0.802
Si 2a 0.501 0.000 0.748
Si 2a 0.021 0.500 0.999
Pb 2a 0.237 0.000 0.311
Pb 2a 0.052 0.000 0.572
Pb 2a 0.217 0.500 0.909
Se 2a 0.501 0.500 0.194
Se 2a 0.217 0.000 0.172
Se 2a 0.077 0.500 0.101
Se 2a 0.128 0.500 0.244
Se 2a 0.150 0.500 0.379
Se 2a 0.345 0.500 0.243
Se 2a 0.480 0.000 0.311
Se 2a 0.225 0.500 0.045
Se 2a 0.369 0.000 0.114
Se 2a 0.143 0.500 0.510
Se 2a 0.428 0.000 0.508
Se 2a 0.257 0.000 0.458
Se 2a 0.314 0.500 0.576
Se 2a 0.293 0.000 0.692
Se 2a 0.447 0.000 0.646
Se 2a 0.164 0.500 0.640
Se 2a 0.364 0.500 0.379
Se 2a 0.035 0.000 0.429
Se 2a 0.319 0.000 0.844
Se 2a 0.073 0.500 0.842
Se 2a 0.425 0.500 0.777
Se 2a 0.459 0.000 0.903
Se 2a 0.450 0.500 0.028
Se 2a 0.100 0.000 0.970
Se 2a 0.318 0.000 0.984
Se 2a 0.071 0.000 0.712
Se 2a 0.215 0.500 0.770
Ti has 7 or 8 Se at 2.48–2.86 Å; Si has 5 or 6 Se at 2.31–2.45 Å; Pb has 9 or 10 Se at 2.94–3.31 Å; Se–Se contacts of 2.78 Å.

VASP's OSZICAR for S6 at 20 GPa, and the stress from its OUTCAR, to which the script adds a correction for the finite basis (the Pulay stress):
       N       E                     dE             d eps       ncg     rms          rms(c)
DAV:   1    -0.710437993811E+03   -0.71044E+03   -0.61012E+01 29040   0.494E+01    0.198E+01
DAV:   2    -0.105646570102E+04   -0.34603E+03   -0.89780E+02 31635   0.168E+02    0.646E+01
DAV:   3    -0.677947121891E+03    0.37852E+03   -0.54747E+02 30480   0.171E+02    0.172E+01
DAV:   4    -0.687533856242E+03   -0.95867E+01   -0.12076E+02 27585   0.265E+01    0.118E+01
DAV:   5    -0.686362545452E+03    0.11713E+01   -0.14608E+01 31500   0.138E+01    0.865E+00
DAV:   6    -0.684858571726E+03    0.15040E+01   -0.36018E+00 31560   0.792E+00    0.503E+00
DAV:   7    -0.684632855456E+03    0.22572E+00   -0.13312E+00 30135   0.366E+00    0.329E+00
DAV:   8    -0.684530651908E+03    0.10220E+00   -0.52481E-01 30015   0.351E+00    0.272E+00
DAV:   9    -0.684410738417E+03    0.11991E+00   -0.60672E-01 30885   0.445E+00    0.874E-01
DAV:  10    -0.684421185108E+03   -0.10447E-01   -0.19511E-01 27720   0.180E+00    0.570E-01
DAV:  11    -0.684420585529E+03    0.59958E-03   -0.22648E-02 30855   0.817E-01    0.434E-01
DAV:  12    -0.684419703929E+03    0.88160E-03   -0.51284E-03 28380   0.355E-01    0.292E-01
DAV:  13    -0.684420036424E+03   -0.33249E-03   -0.57559E-03 28995   0.434E-01    0.221E-01
DAV:  14    -0.684419316644E+03    0.71978E-03   -0.12949E-03 28590   0.210E-01    0.127E-01
DAV:  15    -0.684419065310E+03    0.25133E-03   -0.63124E-04 28890   0.146E-01    0.413E-02
DAV:  16    -0.684419082333E+03   -0.17023E-04   -0.14552E-04 27000   0.401E-02    0.216E-02
DAV:  17    -0.684419083741E+03   -0.14079E-05   -0.11004E-05 14805   0.186E-02
   1 F= -.68441908E+03 E0= -.68439590E+03  d E =-.463593E-01
  in kB     197.99370   198.10116   198.03435     0.00664     0.04756    -0.00081
  external pressure =      198.04 kB  Pullay stress =        0.00 kB

PbSe at 20 GPa, as DFT relaxed it:
Cmcm; a 3.944, b 10.749, c 4.178, α 90.0, β 90.0, γ 90.0
Pb 4c 0.500 0.884 0.250
Se 4c 0.500 0.633 0.250
Pb has 5 Se at 2.70–2.88 Å.

VASP's OSZICAR for PbSe at 20 GPa, and the stress from its OUTCAR, to which the script adds a correction for the finite basis (the Pulay stress):
       N       E                     dE             d eps       ncg     rms          rms(c)
DAV:   1    -0.140814047840E+03   -0.14081E+03   -0.72374E-01  5984   0.806E+00    0.641E-01
DAV:   2    -0.140806613226E+03    0.74346E-02   -0.52643E-02  6936   0.182E+00    0.327E-01
DAV:   3    -0.140806211192E+03    0.40203E-03   -0.14242E-02  6528   0.737E-01    0.106E-01
DAV:   4    -0.140806431227E+03   -0.22003E-03   -0.14029E-03  7024   0.261E-01    0.714E-02
DAV:   5    -0.140806526709E+03   -0.95482E-04   -0.18188E-04  6552   0.139E-01    0.104E-02
DAV:   6    -0.140806527813E+03   -0.11039E-05   -0.13476E-05  6368   0.721E-02    0.504E-03
DAV:   7    -0.140806527773E+03    0.40451E-07   -0.16120E-06  4536   0.124E-02
   1 F= -.14080653E+03 E0= -.14080653E+03  d E =-.157311E-23
  in kB     196.21284   202.07475   197.27114    -0.00000     0.00000     0.00000
  external pressure =      198.52 kB  Pullay stress =        0.00 kB

TiSe2 at 20 GPa, as DFT relaxed it:
Immm; a 3.347, b 5.131, c 11.327, α 90.0, β 90.0, γ 90.0
Ti 4i 0.000 0.000 0.629
Se 4j 0.500 0.000 0.793
Se 4g 0.000 0.251 0.000
Ti has 8 Se at 2.50–2.71 Å; Ti–Ti contacts of 2.93 Å; Se–Se contacts of 2.55–2.58 Å.

VASP's OSZICAR for TiSe2 at 20 GPa, and the stress from its OUTCAR, to which the script adds a correction for the finite basis (the Pulay stress):
       N       E                     dE             d eps       ncg     rms          rms(c)
DAV:   1    -0.924429544428E+02   -0.92443E+02   -0.14460E+00 25284   0.139E+01    0.211E+00
DAV:   2    -0.924070586043E+02    0.35896E-01   -0.40571E-01 27228   0.140E+01    0.175E+00
DAV:   3    -0.923387169112E+02    0.68342E-01   -0.10236E-01 26532   0.745E+00    0.281E-01
DAV:   4    -0.923429471917E+02   -0.42303E-02   -0.11910E-02 24524   0.752E-01    0.588E-02
DAV:   5    -0.923429710313E+02   -0.23840E-04   -0.84847E-04 26404   0.257E-01    0.385E-02
DAV:   6    -0.923429686959E+02    0.23354E-05   -0.10228E-04 26372   0.152E-01    0.765E-03
DAV:   7    -0.923429694983E+02   -0.80245E-06   -0.35380E-06 12988   0.268E-02
   1 F= -.92342969E+02 E0= -.92338997E+02  d E =-.794561E-02
  in kB     192.92952   192.88402   192.96754     0.00000     0.00000     0.00000
  external pressure =      192.93 kB  Pullay stress =        0.00 kB

SiSe2 at 20 GPa, as DFT relaxed it:
P-3m1; a 3.323, b 3.323, c 5.290, α 90.0, β 90.0, γ 120.0
Si 1a 0.000 0.000 0.000
Se 2d 0.667 0.333 0.735
Si has 6 Se at 2.38 Å.

VASP's OSZICAR for SiSe2 at 20 GPa, and the stress from its OUTCAR, to which the script adds a correction for the finite basis (the Pulay stress):
       N       E                     dE             d eps       ncg     rms          rms(c)
DAV:   1    -0.375573014390E+02   -0.37557E+02   -0.36284E-01  5560   0.349E+00    0.150E+00
DAV:   2    -0.375497641086E+02    0.75373E-02   -0.15880E-02  6128   0.732E-01    0.116E+00
DAV:   3    -0.375490585862E+02    0.70552E-03   -0.65147E-03  5888   0.354E-01    0.308E-01
DAV:   4    -0.375490967273E+02   -0.38141E-04   -0.41353E-04  5864   0.113E-01    0.841E-02
DAV:   5    -0.375491083906E+02   -0.11663E-04   -0.49575E-05  5968   0.420E-02    0.346E-02
DAV:   6    -0.375491055652E+02    0.28254E-05   -0.39555E-06  5848   0.104E-02    0.451E-03
DAV:   7    -0.375491057055E+02   -0.14029E-06   -0.84689E-07  5056   0.474E-03
   1 F= -.37549106E+02 E0= -.37548520E+02  d E =-.117182E-02
  in kB     199.18691   199.18691   198.14213    -0.00000     0.00000    -0.00000
  external pressure =      198.84 kB  Pullay stress =        0.00 kB
